# The insertion of one atom for TlF3: Yb5Tl3F24

Its self-consistent runs, the preliminary ones and those for corrections included. Energies and band edges depend on the cutoff and k-points, and different programs and functionals share no zero
| Program | Functional | Cutoff (eV) | Cell | Å³/atom | k-points | Energy (eV) | Pressure (GPa) | Largest force (eV/Å) |
| --- | --- | --- | --- | --- | --- | --- | --- | --- |
| VASP | r2scan+rvv10 | 600 | Tl4F12H1 | 14.637 | 14 | −279.98321 | −5.202 | 3.3281 |
| VASP | r2scan+rvv10 (spin) | 600 | Tl4F12H1 | 14.637 | 14 | −279.98321 | −5.208 | 3.3259 |
| VASP | r2scan+rvv10 (spin) | 600 | Tl4F12H1 | 14.637 | 14 | −279.98321 | −5.212 | 3.3269 |
| VASP | r2scan+rvv10 | 600 | Tl4F12H1 | 12.945 | 14 | −280.82327 | −0.058 | 0.0195 |
| VASP | r2scan+rvv10 | 600 | Tl4F12H1 | 15.435 | 14 | −279.79020 | −5.588 | 1.2718 |
| VASP | r2scan+rvv10 (spin) | 600 | Tl4F12H1 | 15.435 | 14 | −279.79020 | −5.593 | 1.2721 |
| VASP | r2scan+rvv10 (spin) | 600 | Tl4F12H1 | 15.435 | 14 | −279.79020 | −5.591 | 1.2722 |
| VASP | r2scan+rvv10 | 600 | Tl4F12H1 | 13.675 | 14 | −280.50228 | −0.048 | 0.0358 |
| VASP | r2scan+rvv10 | 600 | Tl4F12H1 | 12.916 | 14 | −280.82351 | 0.016 | 0.0043 |
| VASP | r2scan+rvv10 | 600 | Tl4F12H1 | 12.916 | 26 | −280.81944 | 0.036 | 0.0156 |
| VASP | r2scan+rvv10 | 600 | Tl4F12 | 12.264 | 10 | −276.92457 | −0.002 | 0.0004 |
| VASP | r2scan+rvv10 | 600 | Tl4F12 | 12.264 | 16 | −276.92644 | 0.030 | 0.0010 |
| VASP | r2scan+rvv10 | 600 | Tl4F12 | 12.246 | 14 | −276.92048 | 0.076 | 0.0195 |
| VASP | r2scan+rvv10 | 600 | Tl4F12 | 12.246 | 26 | −276.92516 | 0.155 | 0.0187 |
| VASP | r2scan+rvv10 | 600 | Tl4F12H1 | 12.916 | 26 | −280.81943 | 0.049 | 0.0168 |
